# A search for the first reaction for F1-1: Lu6GeAu

Its self-consistent runs, the preliminary ones and those for corrections included. Energies and band edges depend on the cutoff and k-points, and different programs and functionals share no zero
| Program | Functional | Cutoff (eV) | Cell | Å³/atom | k-points | Energy (eV) | Pressure (GPa) | Largest force (eV/Å) |
| --- | --- | --- | --- | --- | --- | --- | --- | --- |
| VASP | r2scan+rvv10 (spin) | 500 | Lu8Au4 | 23.827 | 10 | −504.61817 |  | 0.2517 |
| VASP | r2scan+rvv10 | 600 | Lu8Au4 | 24.023 | 12 | −504.72582 | −0.119 | 0.0033 |
| VASP | r2scan+rvv10 (spin) | 500 | Lu8Au4 | 24.023 | 24 | −504.65566 |  | 0.0167 |
| VASP | r2scan+rvv10 | 500 | Lu8Au4 | 24.023 | 24 | −504.65564 |  | 0.0161 |
| VASP | r2scan+rvv10 | 600 | Lu8Au4 | 24.023 | 39 | −504.70073 | −0.160 | 0.0161 |
| VASP | r2scan+rvv10 (spin) | 500 | Lu10Ge6 | 22.751 | 6 | −468.22270 |  | 0.0757 |
| VASP | r2scan+rvv10 (spin) | 600 | Lu10Ge6 | 22.595 | 9 | −468.26580 | 0.117 | 0.0100 |
| VASP | r2scan+rvv10 (spin) | 600 | Lu10Ge6 | 22.593 | 9 | −468.26577 | 0.120 | 0.0106 |
| VASP | r2scan+rvv10 (spin) | 500 | Lu10Ge6 | 22.595 | 12 | −468.20030 |  | 0.0264 |
| VASP | r2scan+rvv10 | 500 | Lu10Ge6 | 22.595 | 12 | −468.20021 |  | 0.0359 |
| VASP | r2scan+rvv10 | 600 | Lu10Ge6 | 22.595 | 20 | −468.22580 | 0.204 | 0.0277 |
| VASP | r2scan+rvv10 (spin) | 500 | Ta8Au1 | 17.880 | 11 | −455.65733 |  | 0.1760 |
| VASP | r2scan+rvv10 | 600 | Ta8Au1 | 17.728 | 15 | −455.72928 | 0.021 | 0.0060 |
| VASP | r2scan+rvv10 (spin) | 500 | Ta8Au1 | 17.728 | 26 | −455.65043 |  | 0.1442 |
| VASP | r2scan+rvv10 | 500 | Ta8Au1 | 17.728 | 26 | −455.65043 |  | 0.1465 |
| VASP | r2scan+rvv10 | 600 | Ta8Au1 | 17.728 | 48 | −455.73647 | −0.045 | 0.1759 |
